# More states and competing phases in DFT: VXe2Se3N

DFT here is VASP in r²SCAN+rVV10.

VSeN, as DFT relaxed it:
P-1; a 5.650, b 8.457, c 11.294, α 75.5, β 75.7, γ 90.0
V 2i 0.575 0.053 0.589
V 2i 0.080 0.048 0.595
V 2i 0.575 0.388 0.589
V 2i 0.429 0.283 0.402
V 2i 0.080 0.389 0.595
V 2i 0.912 0.284 0.400
Se 2i 0.541 0.008 0.163
Se 2i 0.047 0.010 0.158
Se 2i 0.501 0.364 0.157
Se 2i 0.459 0.283 0.837
Se 2i 0.091 0.365 0.153
Se 2i 0.953 0.282 0.842
N 2i 0.679 0.118 0.391
N 2i 0.173 0.115 0.402
N 2i 0.679 0.454 0.391
N 2i 0.327 0.218 0.595
N 2i 0.173 0.450 0.402
N 2i 0.829 0.220 0.588
V has 6 Se/N at 1.96–2.63 Å; V–V contacts of 2.70–2.88 Å; Se–Se contacts of 2.33–2.47 Å.

The relaxation of VSeN on the coarser k-mesh, printed by the script:
step   energy/eV  volume/Å³  force/(eV/Å)  pressure/GPa  cycles
   1  -498.94981    494.632        0.4663         1.218      41
   2  -498.96997    502.791        0.5301         0.263      20
   3  -499.08127    509.399         0.158        -0.509      19
   4  -499.10489    502.154        0.1318         0.547      19
   5  -499.12858    503.838        0.0329         0.041      18
   6  -499.00657    503.838        0.4444         0.015      39
   7   -499.0395    511.317        0.4469        -0.249      14
   8  -499.10235    511.317        0.1189        -0.244      36
   9   -499.1016    502.707         0.205         0.771      15
  10  -499.11472    503.289        0.1415         0.617      19
  11  -499.10536    504.075        0.2628        -0.317      18
  12  -499.12291    504.656        0.0932        -0.102      20
  13  -499.12537    505.209         0.076        -0.078      18
  14   -499.1301    504.207        0.0168         0.044      16
  15  -499.02068    504.207        0.4356         0.014      36
  16  -499.03258    511.729        0.4576        -0.308      14
  17  -499.05017    513.819        0.6424        -0.021      17
  18  -499.12322    505.771        0.3726        -0.057      20
  19  -499.16844    503.126        0.2075         0.217      17
  20  -499.17413     506.37        0.2201         0.018      13
  21  -499.18317    507.388        0.1607        -0.029      13
  22  -499.19605    506.294          0.04        -0.038      15
  23  -499.19696    505.224         0.035         0.079      16

VASP's OSZICAR for VSeN, on the final 6×4×3 k-mesh:
       N       E                     dE             d eps       ncg     rms          rms(c)
DAV:   1     0.670179397505E+04    0.67018E+04   -0.13374E+05 33375   0.193E+03
DAV:   2     0.825719931412E+03   -0.58761E+04   -0.55949E+04 47820   0.118E+03
DAV:   3    -0.452072267713E+03   -0.12778E+04   -0.11914E+04 58080   0.699E+02
DAV:   4    -0.669040533459E+03   -0.21697E+03   -0.20445E+03 59265   0.345E+02
DAV:   5    -0.695841293527E+03   -0.26801E+02   -0.25533E+02 59085   0.108E+02
DAV:   6    -0.700716714899E+03   -0.48754E+01   -0.46497E+01 57060   0.289E+01    0.703E+01
DAV:   7    -0.505738000725E+03    0.19498E+03   -0.17553E+02 51780   0.116E+02    0.328E+01
DAV:   8    -0.497941160497E+03    0.77968E+01   -0.11409E+02 55050   0.619E+01    0.281E+01
DAV:   9    -0.498694376201E+03   -0.75322E+00   -0.14086E+01 53340   0.300E+01    0.246E+01
DAV:  10    -0.502449924262E+03   -0.37555E+01   -0.12708E+01 54480   0.327E+01    0.255E+01
DAV:  11    -0.501644068317E+03    0.80586E+00   -0.78424E+00 55050   0.242E+01    0.180E+01
DAV:  12    -0.498872124122E+03    0.27719E+01   -0.13081E+01 55440   0.312E+01    0.367E+00
DAV:  13    -0.499029220891E+03   -0.15710E+00   -0.12692E+00 54330   0.585E+00    0.224E+00
DAV:  14    -0.499006034664E+03    0.23186E-01   -0.21907E-01 55500   0.394E+00    0.171E+00
DAV:  15    -0.499029035466E+03   -0.23001E-01   -0.81971E-02 57330   0.195E+00    0.175E+00
DAV:  16    -0.499051577602E+03   -0.22542E-01   -0.36786E-02 59085   0.145E+00    0.155E+00
DAV:  17    -0.499107124079E+03   -0.55546E-01   -0.10932E-01 58665   0.163E+00    0.140E+00
DAV:  18    -0.499177850341E+03   -0.70726E-01   -0.24461E-01 56955   0.348E+00    0.102E+00
DAV:  19    -0.499204978351E+03   -0.27128E-01   -0.16241E-01 59220   0.254E+00    0.755E-01
DAV:  20    -0.499210188815E+03   -0.52105E-02   -0.58029E-02 59160   0.172E+00    0.552E-01
DAV:  21    -0.499200535649E+03    0.96532E-02   -0.97495E-02 53820   0.197E+00    0.565E-01
DAV:  22    -0.499214101770E+03   -0.13566E-01   -0.61631E-02 55110   0.167E+00    0.214E-01
DAV:  23    -0.499216025003E+03   -0.19232E-02   -0.64445E-03 55650   0.665E-01    0.173E-01
DAV:  24    -0.499216122108E+03   -0.97105E-04   -0.25174E-03 56145   0.344E-01    0.170E-01
DAV:  25    -0.499216978175E+03   -0.85607E-03   -0.17949E-03 56880   0.259E-01    0.145E-01
DAV:  26    -0.499217433085E+03   -0.45491E-03   -0.94984E-04 58575   0.198E-01    0.131E-01
DAV:  27    -0.499218043396E+03   -0.61031E-03   -0.28165E-03 55845   0.306E-01    0.104E-01
DAV:  28    -0.499218479727E+03   -0.43633E-03   -0.35210E-03 57375   0.386E-01    0.734E-02
DAV:  29    -0.499218750461E+03   -0.27073E-03   -0.35885E-03 57255   0.371E-01    0.472E-02
DAV:  30    -0.499218854200E+03   -0.10374E-03   -0.14633E-03 58905   0.235E-01    0.326E-02
DAV:  31    -0.499218913390E+03   -0.59190E-04   -0.23496E-04 52410   0.115E-01    0.199E-02
DAV:  32    -0.499218920873E+03   -0.74832E-05   -0.15184E-04 33510   0.100E-01    0.167E-02
DAV:  33    -0.499218939849E+03   -0.18976E-04   -0.27539E-05 26460   0.579E-02    0.815E-03
DAV:  34    -0.499218940435E+03   -0.58633E-06   -0.14357E-05 27810   0.372E-02
   1 F= -.49921894E+03 E0= -.49919695E+03  d E =-.439791E-01  mag=     1.7011

VSe3N, as DFT relaxed it:
Pnnm; a 8.786, b 15.307, c 6.426, α 90.0, β 90.0, γ 90.0
V 8h 0.013 0.834 0.251
Se 4g 0.608 0.549 0.500
Se 4g 0.640 0.773 0.500
Se 4g 0.289 0.678 0.500
Se 4g 0.399 0.779 0.000
Se 4g 0.400 0.554 0.000
Se 4g 0.740 0.667 0.000
N 8h 0.539 0.972 0.249
V has 6 Se at 2.55–2.56 Å; N–N contacts of 1.10 Å; Se–Se contacts of 2.41 Å.

The relaxation of VSe3N on the coarser k-mesh, printed by the script:
step   energy/eV  volume/Å³  force/(eV/Å)  pressure/GPa  cycles
   1  -557.75947     843.63        0.1469         0.825      28
   2  -557.81338    860.611         0.147         0.223      13
   3  -557.84385    864.291        0.0129         0.026      13

VASP's OSZICAR for VSe3N, on the final 5×4×2 k-mesh:
       N       E                     dE             d eps       ncg     rms          rms(c)
DAV:   1     0.470593620854E+04    0.47059E+04   -0.12756E+05 15736   0.164E+03
DAV:   2     0.460084730214E+03   -0.42459E+04   -0.40209E+04 25128   0.102E+03
DAV:   3    -0.517517144515E+03   -0.97760E+03   -0.92081E+03 26216   0.568E+02
DAV:   4    -0.667510293317E+03   -0.14999E+03   -0.14320E+03 26904   0.233E+02
DAV:   5    -0.687647292668E+03   -0.20137E+02   -0.19155E+02 26944   0.663E+01
DAV:   6    -0.691741436480E+03   -0.40941E+01   -0.38736E+01 27368   0.314E+01    0.558E+01
DAV:   7    -0.548602990245E+03    0.14314E+03   -0.13445E+02 24896   0.899E+01    0.216E+01
DAV:   8    -0.553622802953E+03   -0.50198E+01   -0.32814E+01 25784   0.329E+01    0.225E+01
DAV:   9    -0.554984976171E+03   -0.13622E+01   -0.52759E+00 26000   0.108E+01    0.214E+01
DAV:  10    -0.557372705148E+03   -0.23877E+01   -0.12534E+01 24688   0.323E+01    0.143E+01
DAV:  11    -0.556332950464E+03    0.10398E+01   -0.48686E+00 26200   0.121E+01    0.124E+01
DAV:  12    -0.557491276339E+03   -0.11583E+01   -0.17779E+00 25504   0.118E+01    0.385E+00
DAV:  13    -0.557842848241E+03   -0.35157E+00   -0.11056E+00 25688   0.650E+00    0.497E+00
DAV:  14    -0.557752693705E+03    0.90155E-01   -0.25695E-01 26224   0.514E+00    0.316E+00
DAV:  15    -0.557833652616E+03   -0.80959E-01   -0.88814E-02 25808   0.167E+00    0.174E+00
DAV:  16    -0.557863214690E+03   -0.29562E-01   -0.68693E-02 25160   0.196E+00    0.329E-01
DAV:  17    -0.557864639233E+03   -0.14245E-02   -0.15611E-02 25840   0.752E-01    0.189E-01
DAV:  18    -0.557864815809E+03   -0.17658E-03   -0.49172E-03 25856   0.424E-01    0.156E-01
DAV:  19    -0.557865163876E+03   -0.34807E-03   -0.19461E-03 24360   0.162E-01    0.935E-02
DAV:  20    -0.557865268455E+03   -0.10458E-03   -0.83773E-04 17848   0.113E-01    0.421E-02
DAV:  21    -0.557865305150E+03   -0.36694E-04   -0.41034E-04 17968   0.713E-02    0.330E-02
DAV:  22    -0.557865348122E+03   -0.42972E-04   -0.20553E-04 14864   0.803E-02    0.686E-03
DAV:  23    -0.557865359750E+03   -0.11628E-04   -0.98791E-05 13800   0.511E-02
   1 F= -.55786536E+03 E0= -.55784041E+03  d E =-.499015E-01  mag=    16.0018

V2Se6N, as DFT relaxed it:
P1; a 6.701, b 10.571, c 12.344, α 88.3, β 76.8, γ 88.1
V 0.508 0.403 0.040
V 0.884 0.400 0.793
V 0.129 0.404 0.291
V 0.257 0.403 0.541
V 0.006 0.403 0.041
V 0.385 0.402 0.791
V 0.630 0.406 0.289
V 0.757 0.403 0.541
Se 0.335 0.825 0.398
Se 0.942 0.872 0.619
Se 0.180 0.981 0.684
Se 0.100 0.256 0.878
Se 0.793 0.549 0.953
Se 0.415 0.550 0.203
Se 0.167 0.546 0.704
Se 0.040 0.549 0.454
Se 0.972 0.257 0.627
Se 0.348 0.259 0.377
Se 0.138 0.984 0.311
Se 0.222 0.258 0.128
Se 0.854 0.876 0.304
Se 0.376 0.822 0.772
Se 0.661 0.930 0.779
Se 0.598 0.255 0.879
Se 0.293 0.548 0.953
Se 0.917 0.551 0.203
Se 0.670 0.547 0.705
Se 0.542 0.549 0.454
Se 0.474 0.257 0.627
Se 0.845 0.259 0.377
Se 0.573 0.933 0.464
Se 0.721 0.257 0.128
N 0.479 0.936 0.057
N 0.043 0.875 0.028
N 0.973 0.958 0.995
N 0.546 0.849 0.087
V has 6 Se at 2.45–2.53 Å; N–N contacts of 1.10 Å; Se–Se contacts of 2.27–2.48 Å.

The relaxation of V2Se6N on the coarser k-mesh, printed by the script:
step   energy/eV  volume/Å³  force/(eV/Å)  pressure/GPa  cycles
   1  -520.77496    809.209        0.2131         1.552      29
   2  -520.86528     824.63        0.2133          1.32      24
   3  -521.05547    844.919        0.2381         0.662      32
   4  -521.17497    853.118        0.1813         0.112      24
   5  -521.19409    855.365        0.1541        -0.039      24
   6  -521.15204     858.19        0.3545        -0.141      23
   7  -521.21024    853.345        0.0687         0.045      20
   8  -521.21173    853.345        0.0701         0.052      31
   9  -521.19793    867.592         0.084         -0.21      20
  10  -521.20164     848.95        0.2301         0.055      21
  11  -521.21415     855.02        0.1208         0.032      20
  12  -521.19902     851.51        0.2926         0.098      18
  13   -521.2004    851.387        0.1549         0.011      17
  14  -521.22221    853.266        0.0771         0.026      20
  15  -521.22704    853.047        0.0955         0.065      17
  16  -521.23333     853.34        0.0757         0.057      16
  17  -521.23427     855.44        0.1012        -0.019      15
  18   -521.2402    854.129        0.0794         0.016      15
  19  -521.24379    854.482        0.1304        -0.013      15
  20  -521.24723    854.182        0.0624        -0.017      13
  21  -521.25243    851.522        0.0666         0.032      18
  22  -521.25664    849.454        0.1527         0.031      18
  23  -521.25809    848.901        0.0679          0.08      17
  24  -521.26032    850.128         0.153         0.001      16
  25  -521.25945    851.077        0.0428         0.011      17
  26  -521.26021    850.179        0.0556         0.006      13
  27  -521.26071    849.866         0.048         0.034      13
  28  -521.26067     849.97        0.0697         0.028      16
  29  -521.26096     850.53        0.1065         0.013      16
  30   -521.2611    850.642        0.0312         0.021      13

VASP's OSZICAR for V2Se6N, on the final 5×3×3 k-mesh:
       N       E                     dE             d eps       ncg     rms          rms(c)
DAV:   1     0.417251856226E+04    0.41725E+04   -0.11988E+05 19260   0.161E+03
DAV:   2     0.332676398874E+03   -0.38398E+04   -0.36372E+04 29820   0.988E+02
DAV:   3    -0.513507412755E+03   -0.84618E+03   -0.79848E+03 30795   0.512E+02
DAV:   4    -0.636992365847E+03   -0.12348E+03   -0.11875E+03 32970   0.198E+02
DAV:   5    -0.649212646077E+03   -0.12220E+02   -0.11704E+02 31680   0.611E+01
DAV:   6    -0.651321963409E+03   -0.21093E+01   -0.20066E+01 32910   0.224E+01    0.524E+01
DAV:   7    -0.519536801375E+03    0.13179E+03   -0.14132E+02 28665   0.925E+01    0.191E+01
DAV:   8    -0.520281082281E+03   -0.74428E+00   -0.23381E+01 29940   0.264E+01    0.174E+01
DAV:   9    -0.520452163364E+03   -0.17108E+00   -0.62140E+00 31530   0.118E+01    0.129E+01
DAV:  10    -0.521410249252E+03   -0.95809E+00   -0.41715E+00 30390   0.163E+01    0.137E+01
DAV:  11    -0.521041583665E+03    0.36867E+00   -0.34242E+00 30150   0.125E+01    0.446E+00
DAV:  12    -0.521123641619E+03   -0.82058E-01   -0.57532E-01 31065   0.452E+00    0.303E+00
DAV:  13    -0.521179891733E+03   -0.56250E-01   -0.18607E-01 31830   0.268E+00    0.258E+00
DAV:  14    -0.521199986313E+03   -0.20095E-01   -0.56843E-02 31515   0.197E+00    0.230E+00
DAV:  15    -0.521266459655E+03   -0.66473E-01   -0.36998E-01 29460   0.459E+00    0.188E+00
DAV:  16    -0.521265116877E+03    0.13428E-02   -0.16732E-01 32370   0.384E+00    0.135E+00
DAV:  17    -0.521264842951E+03    0.27393E-03   -0.37901E-02 32010   0.147E+00    0.860E-01
DAV:  18    -0.521273983675E+03   -0.91407E-02   -0.35228E-02 32865   0.187E+00    0.775E-01
DAV:  19    -0.521269550776E+03    0.44329E-02   -0.77223E-03 31680   0.954E-01    0.333E-01
DAV:  20    -0.521269992762E+03   -0.44199E-03   -0.54885E-03 31005   0.649E-01    0.240E-01
DAV:  21    -0.521270224050E+03   -0.23129E-03   -0.15693E-03 30885   0.292E-01    0.131E-01
DAV:  22    -0.521270323549E+03   -0.99499E-04   -0.64250E-04 30855   0.179E-01    0.646E-02
DAV:  23    -0.521270372737E+03   -0.49188E-04   -0.25093E-04 28200   0.126E-01    0.617E-02
DAV:  24    -0.521270379195E+03   -0.64572E-05   -0.16912E-04 23025   0.929E-02    0.312E-02
DAV:  25    -0.521270384420E+03   -0.52251E-05   -0.62753E-05 19320   0.631E-02
   1 F= -.52127038E+03 E0= -.52124902E+03  d E =-.427283E-01  mag=     8.8361

Se, as DFT relaxed it:
P3221; a 4.321, b 4.321, c 5.025, α 90.0, β 90.0, γ 120.0
Se 3b 0.227 0.000 0.167
Se–Se contacts of 2.39 Å.

The relaxation of Se on the coarser k-mesh, printed by the script:
step  energy/eV  volume/Å³  force/(eV/Å)  pressure/GPa  cycles
   1  -42.43173     93.942        0.1435        -0.918       8
   2  -42.44611     92.073        0.1413        -0.785      10
   3  -42.48799      84.55        0.1591        -0.016      11
   4  -42.49432     79.294        0.0917         0.729      10
   5   -42.4967     81.234        0.0034         0.011      10

VASP's OSZICAR for Se, on the final 9×9×7 k-mesh:
       N       E                     dE             d eps       ncg     rms          rms(c)
DAV:   1    -0.424946337208E+02   -0.42495E+02   -0.27271E-01  3408   0.328E+00    0.180E-01
DAV:   2    -0.424967003051E+02   -0.20666E-02   -0.12193E-02  4392   0.531E-01    0.134E-01
DAV:   3    -0.424969755000E+02   -0.27519E-03   -0.60972E-04  3792   0.162E-01    0.247E-02
DAV:   4    -0.424969859572E+02   -0.10457E-04   -0.82491E-05  4392   0.472E-02    0.141E-02
DAV:   5    -0.424969899570E+02   -0.39999E-05   -0.12742E-05  3912   0.255E-02    0.354E-03
DAV:   6    -0.424969902248E+02   -0.26780E-06   -0.15070E-06  3768   0.547E-03
   1 F= -.42496990E+02 E0= -.42496990E+02  d E =-.401412E-13
